# Thermoelectric transport: LiLaYGe3Se9Cl, polymorph S14

The nominal charges in LiLaYGe3Se9Cl are Li +1, La +3, Y +3, Ge +4, Se -2 and Cl -1.

Seebeck coefficient from the bands alone at 300 K, by net doping, for S14 with a gap of 1.70 eV, in μV/K (VASP, r²SCAN without spin–orbit coupling; BoltzTraP2; ± is the largest change with a tenth of the k-points left out)
| State | Carriers | 10¹⁸ per cm³ | 10¹⁹ | 10²⁰ | 10¹⁹, with the rate following the density of states |
| --- | --- | --- | --- | --- | --- |
| S14 | holes | +583 | +384 ± 1 | +181 | +407 |
| S14 | electrons | −358 | −175 ± 1 | −59 | −122 |

No power factor or zT
Neither is given for holes and electrons, since their scattering wasn't calculated.
